# A search for the first reaction for S2: Co12PbO19

Its self-consistent runs, the preliminary ones and those for corrections included. Energies and band edges depend on the program, functional, cutoff and k-points. VASP's pressures are less well converged than its energies
| Program | Functional | Cutoff (eV) | Cell | Å³/atom | k-points | Energy (eV) | Pressure (GPa) | Largest force (eV/Å) |
| --- | --- | --- | --- | --- | --- | --- | --- | --- |
| VASP | r2scan+rvv10 (spin) | 500 | Co4O6 | 8.434 | 13 | −103.94395 |  | 0.3166 |
| VASP | r2scan+rvv10 | 600 | Co4O6 | 8.364 | 10 | −104.12758 | 0.120 | 0.0287 |
| VASP | r2scan+rvv10 (spin) | 500 | Co4O6 | 9.544 | 24 | −101.66636 |  | 0.4115 |
| VASP | r2scan+rvv10 (spin) | 500 | Co4O6 | 9.544 | 24 | −101.30517 |  | 1.1535 |
| VASP | r2scan+rvv10 | 500 | Co4O6 | 8.364 | 13 | −103.95457 |  | 0.0337 |
| VASP | r2scan+rvv10 (spin) | 500 | Co4O6 | 9.544 | 24 | −101.03209 |  | 0.8519 |
| VASP | r2scan+rvv10 | 600 | Co4O6 | 8.364 | 40 | −104.12726 | 0.151 | 0.0310 |
| VASP | r2scan+rvv10 (spin) | 500 | Pb2O2 | 21.230 | 15 | −127.69111 |  | 0.1246 |
| VASP | r2scan+rvv10 | 600 | Pb2O2 | 19.863 | 9 | −127.71698 | 0.051 | 0.0001 |
| VASP | r2scan+rvv10 | 600 | Pb2O2 | 19.863 | 39 | −127.71954 | 0.023 | 0.0108 |
| VASP | r2scan+rvv10 | 600 | C1O2 | 650.000 | 1 | −25.19194 | −0.000 | 0.0065 |
| VASP | r2scan+rvv10 | 600 | C1O2 | 650.000 | 1 | −25.19194 | −0.000 | 0.0066 |
| VASP | r2scan+rvv10 (spin) | 500 | C4O8 | 17.268 | 4 | −101.83379 |  | 0.3835 |
| VASP | r2scan+rvv10 | 600 | C4O8 | 13.412 | 4 | −102.13508 | −0.073 | 0.0234 |
| VASP | r2scan+rvv10 | 600 | C4O8 | 13.446 | 4 | −102.13466 | −0.009 | 0.0006 |
| VASP | r2scan+rvv10 | 600 | C4O8 | 13.446 | 15 | −102.13500 | −0.185 | 0.0004 |
| VASP | r2scan+rvv10 (spin) | 500 | C4O8 | 14.733 | 6 | −102.00402 |  | 0.3249 |
| VASP | r2scan+rvv10 | 600 | C4O8 | 13.441 | 4 | −102.13432 | −0.039 | 0.0099 |
| VASP | r2scan+rvv10 | 600 | C4O8 | 13.441 | 15 | −102.13514 | −0.208 | 0.0097 |
| VASP | r2scan+rvv10 (spin) | 500 | C2O4 | 14.759 | 18 | −50.96311 |  | 0.3321 |
| VASP | r2scan+rvv10 | 600 | C2O4 | 13.429 | 15 | −51.01568 | −0.078 | 0.0307 |
| VASP | r2scan+rvv10 | 600 | C2O4 | 13.429 | 60 | −51.01582 | −0.233 | 0.0301 |
| VASP | r2scan+rvv10 (spin) | 500 | Co3O6 | 8.921 | 20 | −86.63950 |  | 0.1494 |
| VASP | r2scan+rvv10 (spin) | 600 | Co3O6 | 8.794 | 40 | −86.79716 | 0.123 | 0.0083 |
| VASP | r2scan+rvv10 | 500 | Co3O6 | 8.794 | 50 | −86.22490 |  | 0.3131 |
| VASP | r2scan+rvv10 (spin) | 500 | Co3O6 | 8.794 | 50 | −86.65193 |  | 0.0285 |
| VASP | r2scan+rvv10 (spin) | 500 | Co3O6 | 8.794 | 50 | −86.37435 |  | 0.3936 |
| VASP | r2scan+rvv10 (spin) | 500 | Co3O6 | 8.794 | 50 | −86.57446 |  | 0.3403 |
| VASP | r2scan+rvv10 (spin) | 500 | Co6O12 | 8.794 | 42 | −172.98528 |  | 0.3268 |
| VASP | r2scan+rvv10 (spin) | 500 | Co3O6 | 8.794 | 51 | −86.65249 |  | 0.0260 |
| VASP | r2scan+rvv10 (spin) | 500 | Co6O12 | 8.794 | 30 | −173.36260 |  | 0.0596 |
| VASP | r2scan+rvv10 (spin) | 500 | Co6O12 | 8.794 | 29 | −173.03413 |  | 0.3865 |
| VASP | r2scan+rvv10 (spin) | 500 | Co6O12 | 8.794 | 29 | −173.03336 |  | 0.1411 |
| VASP | r2scan+rvv10 (spin) | 500 | Co3O6 | 10.036 | 46 | −85.65639 |  | 1.4571 |
| VASP | r2scan+rvv10 (spin) | 500 | Co3O6 | 10.036 | 46 | −85.41066 |  | 1.5687 |
| VASP | r2scan+rvv10 (spin) | 500 | Co3O6 | 10.036 | 46 | −85.57856 |  | 1.4955 |
| VASP | r2scan+rvv10 (spin) | 600 | Co6O12 | 8.794 | 83 | −173.65331 | −0.114 | 0.0475 |
| VASP | r2scan+rvv10 (spin) | 500 | Co2C2O6 | 9.258 | 13 | −96.34594 |  | 0.2207 |
| VASP | r2scan+rvv10 (spin) | 600 | Co2C2O6 | 9.131 | 10 | −96.44745 | 0.040 | 0.0089 |
| VASP | r2scan+rvv10 | 500 | Co2C2O6 | 9.131 | 13 | −93.25632 |  | 0.8024 |
| VASP | r2scan+rvv10 (spin) | 500 | Co2C2O6 | 9.131 | 13 | −96.35580 |  | 0.0227 |
| VASP | r2scan+rvv10 (spin) | 500 | Co2C2O6 | 9.131 | 13 | −96.37738 |  | 0.0394 |
| VASP | r2scan+rvv10 (spin) | 500 | Co4C4O12 | 9.131 | 16 | −192.73536 |  | 0.0625 |
| VASP | r2scan+rvv10 (spin) | 500 | Co4C4O12 | 9.131 | 16 | −192.73647 |  | 0.0560 |
| VASP | r2scan+rvv10 (spin) | 600 | Co2C2O6 | 9.131 | 32 | −96.46960 | 0.022 | 0.0049 |
| VASP | r2scan+rvv10 (spin) | 500 | Pb4C4O12 | 13.614 | 10 | −361.38437 |  | 0.2284 |
| VASP | r2scan+rvv10 | 600 | Pb4C4O12 | 13.218 | 8 | −361.49180 | 0.050 | 0.0084 |
| VASP | r2scan+rvv10 | 600 | Pb4C4O12 | 13.218 | 24 | −361.49239 | −0.048 | 0.0096 |
